# Local structure and the atoms' vibrations: Ba5Mg4Br18, polymorph S5

The nominal charges in Ba5Mg4Br18 are Ba +2, Mg +2 and Br -1.

Local structure and the atoms' vibrations of polymorph S5: near contacts, from the learned potential's harmonic phonons
| Pair | Contacts in the primitive cell | Mean length (Å) | Static variance (Å²) | Thermal σ² at 20 K (Å²) | At 300 K | Range of lengths (Å) | Range of σ² at 300 K |
| --- | --- | --- | --- | --- | --- | --- | --- |
| Mg–Br | 48 | 2.674 | 0.0057 | 0.0046 | 0.0133 | 2.562 to 2.880 | 0.0076 to 0.0307 |
| Ba–Br | 78 | 3.311 | 0.0155 | 0.0035 | 0.0177 | 3.066 to 3.726 | 0.0070 to 0.0736 |

The atoms' vibrations in S5, where β is the reduced partition function ratio for a nominal isotope one unit heavier than the element's mean mass
| Element | Kinetic energy at 300 K (meV) | Mean force constant (N/m) | 1000 ln β per mass unit at 300 K | At 600 K |
| --- | --- | --- | --- | --- |
| Mg | 42.63 | 76 | 5.89 | 1.50 |
| Br | 39.63 | 54 | 0.41 | 0.10 |
| Ba | 39.39 | 67 | 0.17 | 0.04 |

Limits and warnings
The motion is harmonic, so the peaks are symmetric. These values have no error bar of their own.
In S5 48% of the rms force at 600 K isn't harmonic, so its values at that temperature and above are rough.
No separate long-range electric term is added to the phonons, so the splitting of longitudinal from transverse optical modes is missing at Γ and rough near it.
The Ba–Br shell has no clear end, as the next distance after 3.726 Å is 3.905 Å.

Wall time and hardware
The phonons, the pair distributions and the neutron spectra together, in the learned potential, for S5 (54 atoms in the cell): 56 s on one H100 and 20 CPU cores, both shared with up to five other calculations.
